# A search for the first reaction for S1: Ta3Al5Te12N2

Its self-consistent runs, the preliminary ones and those for corrections included. Energies and band edges depend on the cutoff and k-points, and different programs and functionals share no zero
| Program | Functional | Cutoff (eV) | Cell | Å³/atom | k-points | Energy (eV) | Pressure (GPa) | Largest force (eV/Å) |
| --- | --- | --- | --- | --- | --- | --- | --- | --- |
| VASP | r2scan+rvv10 (spin) | 500 | Al2N2 | 10.408 | 21 | −38.05245 |  | 0.0016 |
| VASP | r2scan+rvv10 | 600 | Al2N2 | 10.348 | 15 | −38.04971 | 0.057 | 0.0006 |
| VASP | r2scan+rvv10 | 600 | Al2N2 | 10.348 | 56 | −38.05494 | 0.065 | 0.0033 |
| VASP | r2scan+rvv10 (spin) | 500 | Al16Te24 | 34.931 | 3 | −733.38029 |  | 0.0715 |
| VASP | r2scan+rvv10 | 600 | Al16Te24 | 33.431 | 3 | −733.45529 | 0.019 | 0.0060 |
| VASP | r2scan+rvv10 | 600 | Al16Te24 | 33.431 | 8 | −733.56705 | 0.002 | 0.0239 |
| VASP | r2scan+rvv10 (spin) | 500 | Ta4Te12 | 29.323 | 6 | −511.01486 |  | 0.3734 |
| VASP | r2scan+rvv10 | 600 | Ta4Te12 | 27.647 | 6 | −511.23868 | −0.017 | 0.0194 |
| VASP | r2scan+rvv10 | 600 | Ta4Te12 | 27.647 | 26 | −511.19658 | 0.136 | 0.0947 |
| VASP | r2scan+rvv10 (spin) | 500 | Ta4Te12 | 27.647 | 20 | −511.16764 |  | 0.1150 |
| VASP | r2scan+rvv10 | 500 | Ta4Te12 | 27.647 | 20 | −511.16764 |  | 0.1148 |
| VASP | r2scan+rvv10 | 600 | Ta4Te12 | 27.647 | 35 | −511.19339 | 0.135 | 0.0945 |
| VASP | r2scan+rvv10 (spin) | 500 | Ta3Te6 | 28.478 | 9 | −307.29369 |  | 0.1103 |
| VASP | r2scan+rvv10 (spin) | 600 | Ta3Te6 | 26.796 | 13 | −307.39054 | 0.010 | 0.0181 |
| VASP | r2scan+rvv10 (spin) | 600 | Ta3Te6 | 26.796 | 13 | −307.39055 | 0.007 | 0.0176 |
| VASP | r2scan+rvv10 (spin) | 500 | Ta3Te6 | 26.796 | 35 | −307.34752 |  | 0.1143 |
| VASP | r2scan+rvv10 | 500 | Ta3Te6 | 26.796 | 35 | −307.34752 |  | 0.1135 |
| VASP | r2scan+rvv10 | 600 | Ta3Te6 | 26.796 | 64 | −307.36762 | 0.099 | 0.1019 |
| VASP | r2scan+rvv10 | 600 | Ta3Te6 | 26.804 | 64 | −307.37714 | −0.033 | 0.0131 |
| VASP | r2scan+rvv10 (spin) | 500 | Al4Pt4 | 14.544 | 8 | −239.65861 |  | 0.1034 |
| VASP | r2scan+rvv10 | 600 | Al4Pt4 | 14.397 | 11 | −239.74492 | 0.043 | 0.0208 |
| VASP | r2scan+rvv10 (spin) | 500 | Al4Pt4 | 14.397 | 22 | −239.69701 |  | 0.0359 |
| VASP | r2scan+rvv10 | 500 | Al4Pt4 | 14.397 | 22 | −239.69701 |  | 0.0351 |
| VASP | r2scan+rvv10 | 600 | Al4Pt4 | 14.397 | 35 | −239.73778 | 0.030 | 0.0258 |
| VASP | r2scan+rvv10 (spin) | 500 | Ta2Te10Pt2 | 29.529 | 6 | −461.21733 |  | 0.1942 |
| VASP | r2scan+rvv10 | 600 | Ta2Te10Pt2 | 28.268 | 9 | −461.55356 | −0.038 | 0.0140 |
| VASP | r2scan+rvv10 (spin) | 500 | Ta2Te10Pt2 | 28.268 | 20 | −461.39848 |  | 0.0651 |
| VASP | r2scan+rvv10 | 500 | Ta2Te10Pt2 | 28.268 | 20 | −461.39848 |  | 0.0653 |
| VASP | r2scan+rvv10 | 600 | Ta2Te10Pt2 | 28.268 | 48 | −461.41756 | 0.045 | 0.0704 |
| VASP | r2scan+rvv10 (spin) | 500 | Ta4Te16Pt3 | 28.428 | 6 | −768.82826 |  | 0.2635 |
| VASP | r2scan+rvv10 | 600 | Ta4Te16Pt3 | 27.227 | 7 | −769.08736 | 0.006 | 0.0195 |
| VASP | r2scan+rvv10 (spin) | 500 | Ta4Te16Pt3 | 27.227 | 16 | −769.02411 |  | 0.1031 |
| VASP | r2scan+rvv10 | 500 | Ta4Te16Pt3 | 27.227 | 16 | −769.02411 |  | 0.1047 |
| VASP | r2scan+rvv10 | 600 | Ta4Te16Pt3 | 27.227 | 33 | −769.04888 | 0.011 | 0.1060 |
